# The study of a defect in HSE06 for F2-1: YScAl16Hg2O28

Its self-consistent runs, the preliminary ones and those for corrections included. Energies and band edges depend on the cutoff and k-points, and different programs and functionals share no zero. A gap that is reported also takes in k-points off these meshes
| Program | Functional | Cutoff (eV) | Cell | Å³/atom | k-points | Energy (eV) | Band edges on its mesh (eV) | Pressure (GPa) | Largest force (eV/Å) |
| --- | --- | --- | --- | --- | --- | --- | --- | --- | --- |
| Our DFT code | r2scan+rvv10 | 500 | Y1Hg2Sc1Al16O28 | 10.428 | 14 | −58275.98541 | 7.6039 10.6921 | 0.241 | 0.0354 |
| Our DFT code | r2scan+rvv10 | 500 | Y1Hg2Sc1Al16O28 | 10.439 | 14 | −58275.98653 | 7.5937 10.6491 | −0.003 | 0.0066 |
| Our DFT code | r2scan+rvv10 | 500 | Y1Hg2Sc1Al16O28 | 10.439 | 38 | −58275.98653 | 7.6028 10.5380 | −0.003 | 0.0064 |
| Our DFT code | r2scan (the frozen core as stored) | 500 | Y1Hg2Sc1Al16O28 | 10.439 | 14 | −58298.65036 | 7.6017 10.6741 | 0.699 | 0.0631 |
| Our DFT code | r2scan (the frozen core as stored) | 500 | Y1Hg2Sc1Al16O28 | 10.439 | 38 | −58298.65035 | 7.6109 10.5639 | 0.700 | 0.0631 |
| Our DFT code | r2scan (the frozen core as stored) | 500 | Y1Hg2Sc1Al16O28 | 10.439 | 38 | −58298.65035 | 7.6109 10.5639 |  |  |
| Our DFT code | hse06 (the frozen core as stored) | 500 | Y1Hg2Sc1Al16O28 | 10.439 | 7 | −58178.68620 | 7.0187 10.7722 |  |  |
| Our DFT code | r2scan (the frozen core as stored) | 500 | Y1Hg2Sc1Al16O28 | 10.439 | 22 | −58298.65032 | 7.6242 10.4997 | 0.700 | 0.0631 |
| VASP | r2scan | 420 | Y1Hg2Sc1Al16O28 | 10.439 | 22 | −555.96515 |  | −1.622 | 0.2229 |
| VASP | r2scan+rvv10 | 420 | Y1Hg2Sc1Al16O28 | 10.439 | 22 | −548.97003 |  | −2.660 | 0.2376 |
| Our DFT code | r2scan | 500 | Y1Hg2Sc1Al16O28 | 10.439 | 14 | −58298.63230 | 7.6107 10.6834 | 1.089 | 0.0345 |
| Our DFT code | r2scan | 500 | Y1Hg2Sc1Al16O28 | 10.439 | 38 | −58298.63229 | 7.6199 10.5731 | 1.089 | 0.0345 |
| Our DFT code | r2scan | 500 | Y1Hg2Sc1Al16O28 | 10.439 | 14 | −58298.63230 | 7.6107 10.6834 |  |  |
| Our DFT code | r2scan | 500 | Y1Hg2Sc1Al16O28 | 10.439 | 19 | −58298.63231 | 7.6107 10.5732 |  |  |

Its other runs
| Program | Run | Functional | Cutoff or basis | Atoms | k-mesh | Charge | Energy (eV) | Levels round the gap (eV) |
| --- | --- | --- | --- | --- | --- | --- | --- | --- |
| VASP | supercell | pbesol | 300 eV | 96 | one point |  | −728.16743 | 4.981 5.021 7.813 7.853 |
| VASP | supercell | pbesol | 300 eV | 97 | one point | -2 | −721.56359 | 5.109 5.519 7.763 8.348 |
| VASP | supercell | pbesol | 300 eV | 97 | one point | -2 | −721.30392 | 5.099 5.353 7.661 8.321 |
| VASP | supercell | pbesol | 300 eV | 97 | one point |  | −733.43169 | 4.904 5.197 7.150 8.262 |
| VASP | supercell | pbesol | 300 eV | 97 | one point |  | −734.02721 | 4.785 5.116 7.590 8.262 |
| VASP | supercell | pbesol | 300 eV | 97 | one point |  | −732.65174 | 5.086 5.157 7.572 8.083 |
| VASP | supercell | pbesol | 300 eV | 97 | one point |  | −732.58812 | 5.027 5.135 7.355 7.906 |
| VASP | supercell | pbesol | 300 eV | 97 | one point |  | −732.65084 | 5.090 5.146 7.554 8.089 |
| VASP | supercell | pbesol | 300 eV | 97 | one point | -1 | −727.13354 | 5.030 5.256 7.727 8.258; 4.944 5.109 5.631 7.776 |
| VASP | supercell | pbesol | 300 eV | 97 | one point | -1 | −726.72909 | 5.014 7.220 8.378 8.622; 4.726 5.071 7.370 8.479 |
| VASP | supercell | r2scan+rvv10 | 420 eV | 96 | one point |  | −1097.98931 | 4.431 4.462 7.652 7.686 |
| VASP | supercell | r2scan+rvv10 | 420 eV | 97 | one point | -2 | −1092.84628 | 4.569 5.038 7.585 8.134 |
| VASP | supercell | r2scan+rvv10 | 420 eV | 97 | one point |  | −1104.46550 | 4.183 4.535 7.393 8.063 |
| VASP | supercell | r2scan+rvv10 | 420 eV | 97 | one point | -1 | −1098.08623 | 4.446 4.619 7.527 8.052; 4.410 4.552 5.714 7.586 |
| VASP | supercell | pbesol | 300 eV | 96 | one point |  | −728.15836 | 4.934 5.067 7.569 7.969 |
| VASP | supercell | hse06 | 420 eV | 97 | one point |  | −848.72272 | 3.371 3.966 7.755 8.483 |
| VASP | supercell | hse06 | 420 eV | 97 | one point | -1 | −842.12956 | 3.911 4.111 7.874 8.421; 3.886 4.046 6.115 7.948 |
| VASP | supercell | hse06 | 420 eV | 96 | one point |  | −841.28740 | 3.870 3.872 7.996 8.031 |
| VASP | supercell | hse06 | 420 eV | 97 | one point | -2 | −836.99106 | 4.014 4.491 7.906 8.490 |
